# Phonons of GeBr4 in DFT: Ba2Ge3Br16

Calculated with VASP (r²SCAN+rVV10) and phonopy.

## The displacements

| Run | Atom | Displacement (Å) | Energy above the undisplaced cell (meV) | Restoring force over displacement (eV/Å²) | Electronic steps |
| --- | --- | --- | --- | --- | --- |
| 1 | Ge 1 | 0.0200 0.0000 0.0000 | 3.64 | 18.663 | 9 |
| 2 | Br 9 | 0.0200 0.0000 0.0000 | 1.26 | 5.743 | 8 |
| 3 | Br 9 | 0.0000 0.0200 0.0000 | 0.97 | 5.306 | 10 |
| 4 | Br 9 | 0.0000 0.0000 0.0200 | 1.07 | 5.074 | 9 |
| 5 | Br 17 | 0.0200 0.0000 0.0000 | 1.11 | 5.537 | 9 |
| 6 | Ge 1 | −0.0200 0.0000 0.0000 | 3.53 | 16.718 | 9 |
| 7 | Br 9 | −0.0200 0.0000 0.0000 | 1.11 | 5.906 | 9 |
| 8 | Br 9 | 0.0000 −0.0200 0.0000 | 1.17 | 5.242 | 9 |
| 9 | Br 9 | 0.0000 0.0000 −0.0200 | 0.98 | 5.007 | 8 |
| 10 | Br 17 | −0.0200 0.0000 0.0000 | 1.11 | 5.396 | 8 |

## The run that the report quotes

```
DAV:   3    -0.552321926074E+03    0.12229E-02   -0.86869E-02   576   0.145E+00    0.488E-01
DAV:   4    -0.552323646147E+03   -0.17201E-02   -0.93303E-03   616   0.336E-01    0.251E-01
DAV:   5    -0.552323740239E+03   -0.94093E-04   -0.14403E-03   632   0.161E-01    0.469E-02
DAV:   6    -0.552323686943E+03    0.53296E-04   -0.20035E-04   560   0.770E-02    0.258E-02
DAV:   7    -0.552323653690E+03    0.33253E-04   -0.30016E-05   560   0.195E-02    0.164E-02
DAV:   8    -0.552323655033E+03   -0.13430E-05   -0.74420E-07   296   0.368E-03    0.142E-02
DAV:   9    -0.552323655665E+03   -0.63188E-06   -0.27929E-06   264   0.183E-02
   1 F= -.55232366E+03 E0= -.55232366E+03  d E =-.206925E-12
```

```
  FREE ENERGIE OF THE ION-ELECTRON SYSTEM (eV)
  ---------------------------------------------------
  free  energy   TOTEN  =      -552.32365567 eV

  energy  without entropy=     -552.32365567  energy(sigma->0) =     -552.32365567
 POSITION                                       TOTAL-FORCE (eV/Angst)
 -----------------------------------------------------------------------------------
      4.13600      1.43659      9.66859        -0.368037     -0.009704      0.006431
      6.98918      9.66859      1.43659        -0.006013      0.002192     -0.002084
      9.66859      4.11600      1.43659         0.012464      0.002485     -0.007498
      1.43659      9.66859      4.11600        -0.003709      0.004922      0.002182
      1.43659      6.98918      9.66859        -0.004973     -0.005805      0.005177
      9.66859      1.43659      6.98918         0.014920     -0.009801     -0.005981
      6.98918      6.98918      6.98918        -0.001682     -0.007292     -0.004881
      4.11600      4.11600      4.11600        -0.001471      0.005340      0.009924
     11.05305      2.78780      0.19521        -0.004008      0.007249     -0.001164
      8.31738      5.74780      5.60472        -0.005603     -0.002082      0.004227
      2.78780      0.19521     11.05305         0.091538      0.061358     -0.074150
      8.31738     10.90997      0.05213        -0.004314      0.004337      0.002211
     10.90997      5.50046      2.76479         0.002566     -0.003662     -0.005231
      5.60472      8.31738      5.74780         0.003366     -0.003997     -0.002552
      0.05213      8.31738     10.90997         0.004859     -0.005705      0.002533
      2.76479     10.90997      5.50046        -0.005863      0.004468     -0.003563
      8.35239      2.79980      2.75279        -0.001486     -0.000517      0.001279
      5.74780     11.05305      2.76479        -0.001738     -0.003388     -0.005974
      0.19521     11.05305      2.78780        -0.001747     -0.003959      0.006185
      5.35738      5.50046      2.78780         0.005384     -0.003326      0.003347
      2.79980      2.79980      2.79980         0.003078     -0.000093     -0.001491
      5.35738      0.05213      8.34039         0.083904     -0.066141     -0.061121
      8.30538      8.30538      8.30538         0.000545      0.000535     -0.000034
      0.19521      5.60472      8.34039        -0.001676      0.004742      0.005468
      5.50046      2.76479     10.90997         0.091721      0.068689      0.073628
      5.74780      5.60472      8.31738        -0.003897      0.004783     -0.006734
      2.75279      8.35239      2.79980         0.000204     -0.000171      0.000881
      0.05213      8.34039      5.35738         0.004145      0.005140      0.003323
      2.79980      2.75279      8.35239         0.088261     -0.068789      0.068695
      8.34039      5.35738      0.05213         0.003863      0.004442      0.002829
      2.76479      5.74780     11.05305        -0.005066     -0.001749     -0.002962
      2.75279      8.30538      8.35239         0.000087     -0.000746     -0.001218
      5.50046      2.78780      5.35738        -0.000872      0.005267      0.001742
      8.34039      0.19521      5.60472         0.004087     -0.002775      0.002951
      2.78780      5.35738      5.50046         0.007849      0.002846     -0.005935
     10.90997      0.05213      8.31738         0.001076      0.006692     -0.006817
      8.30538      8.35239      2.75279         0.000383      0.000608     -0.000530
      8.35239      2.75279      8.30538        -0.001748      0.003243      0.001421
     11.05305      2.76479      5.74780        -0.005418     -0.005700     -0.001395
      5.60472      8.34039      0.19521         0.005022      0.006068     -0.003121
 -----------------------------------------------------------------------------------
    total drift:                               -0.024792     -0.004570      0.002888
```

Further known sources of error: the mesh of k-points or wave vectors.
